# A search for the whole electrode reaction for S4: Na8Li7Ga7Cu8Br30

Its self-consistent runs, the preliminary ones and those for corrections included. Energies and band edges depend on the cutoff and k-points, and different programs and functionals share no zero
| Program | Functional | Cutoff (eV) | Cell | Å³/atom | k-points | Energy (eV) | Pressure (GPa) | Largest force (eV/Å) |
| --- | --- | --- | --- | --- | --- | --- | --- | --- |
| VASP | r2scan+rvv10 (spin) | 500 | Li1Br1 | 20.878 | 10 | −20.60768 |  | 0.0000 |
| VASP | r2scan+rvv10 | 600 | Li1Br1 | 20.242 | 8 | −20.60864 | 0.021 | 0.0000 |
| VASP | r2scan+rvv10 | 600 | Li1Br1 | 20.242 | 29 | −20.61835 | −0.082 | 0.0000 |
| VASP | r2scan+rvv10 (spin) | 500 | Na1Br1 | 26.321 | 10 | −19.96829 |  | 0.0000 |
| VASP | r2scan+rvv10 | 600 | Na1Br1 | 25.461 | 8 | −19.97009 | 0.025 | 0.0000 |
| VASP | r2scan+rvv10 | 600 | Na1Br1 | 25.461 | 20 | −19.97332 | 0.043 | 0.0000 |
| VASP | r2scan+rvv10 (spin) | 500 | Ga1Cu5 | 11.941 | 12 | −64.12941 |  | 0.0009 |
| VASP | r2scan+rvv10 | 600 | Ga1Cu5 | 11.731 | 15 | −64.17607 | 0.127 | 0.0007 |
| VASP | r2scan+rvv10 (spin) | 500 | Ga1Cu5 | 11.731 | 40 | −64.24060 |  | 0.0951 |
| VASP | r2scan+rvv10 | 500 | Ga1Cu5 | 11.731 | 40 | −64.24058 |  | 0.0953 |
| VASP | r2scan+rvv10 | 600 | Ga1Cu5 | 11.731 | 72 | −64.19735 | −0.143 | 0.0882 |
| VASP | r2scan+rvv10 (spin) | 500 | Ga2Cu6 | 12.082 | 12 | −86.15784 |  | 0.0960 |
| VASP | r2scan+rvv10 | 600 | Ga2Cu6 | 11.955 | 15 | −86.08307 | 0.116 | 0.0033 |
| VASP | r2scan+rvv10 (spin) | 500 | Ga2Cu6 | 11.955 | 35 | −86.12575 |  | 0.0041 |
| VASP | r2scan+rvv10 | 500 | Ga2Cu6 | 11.955 | 35 | −86.12575 |  | 0.0030 |
| VASP | r2scan+rvv10 | 600 | Ga2Cu6 | 11.955 | 60 | −86.16151 | 0.212 | 0.0061 |
| VASP | r2scan+rvv10 (spin) | 500 | Na4Ga4Br16 | 32.964 | 5 | −295.98360 |  | 0.1288 |
| VASP | r2scan+rvv10 | 600 | Na4Ga4Br16 | 30.933 | 3 | −296.10655 | −0.000 | 0.0036 |
| VASP | r2scan+rvv10 | 600 | Na4Ga4Br16 | 30.933 | 12 | −296.11767 | −0.004 | 0.0038 |
| VASP | r2scan+rvv10 (spin) | 500 | Ga4Cu16 | 12.005 | 8 | −214.29096 |  | 0.1214 |
| VASP | r2scan+rvv10 | 600 | Ga4Cu16 | 11.833 | 13 | −214.43650 | 0.111 | 0.0063 |
| VASP | r2scan+rvv10 (spin) | 500 | Ga4Cu16 | 11.833 | 27 | −214.58960 |  | 0.0727 |
| VASP | r2scan+rvv10 | 500 | Ga4Cu16 | 11.833 | 27 | −214.58961 |  | 0.0717 |
| VASP | r2scan+rvv10 | 600 | Ga4Cu16 | 11.833 | 48 | −214.48926 | −0.062 | 0.0437 |
| VASP | r2scan+rvv10 | 600 | Ga4Cu16 | 11.833 | 48 | −214.53955 | −0.137 | 0.0054 |
| VASP | r2scan+rvv10 (spin) | 500 | Li4Ga4Br16 | 30.351 | 5 | −298.41277 |  | 0.0699 |
| VASP | r2scan+rvv10 | 600 | Li4Ga4Br16 | 28.012 | 4 | −298.61732 | −0.016 | 0.0127 |
| VASP | r2scan+rvv10 | 600 | Li4Ga4Br16 | 28.012 | 14 | −298.62461 | 0.011 | 0.0129 |
| VASP | r2scan+rvv10 (spin) | 500 | Na4Li1Br5 | 25.190 | 5 | −100.41597 |  | 0.0445 |
| VASP | r2scan+rvv10 | 600 | Na4Li1Br5 | 24.414 | 4 | −100.43514 | 0.016 | 0.0064 |
| VASP | r2scan+rvv10 | 600 | Na4Li1Br5 | 24.414 | 14 | −100.44540 | 0.040 | 0.0057 |
| VASP | r2scan+rvv10 (spin) | 500 | Cu7Li1 | 11.500 | 26 | −77.95691 |  | 0.1118 |
| VASP | r2scan+rvv10 | 600 | Cu7Li1 | 11.353 | 50 | −77.89188 | 0.093 | 0.0103 |
| VASP | r2scan+rvv10 (spin) | 500 | Cu7Li1 | 11.353 | 146 | −77.91966 |  | 0.0197 |
| VASP | r2scan+rvv10 | 500 | Cu7Li1 | 11.353 | 146 | −77.91966 |  | 0.0212 |
| VASP | r2scan+rvv10 | 600 | Cu7Li1 | 11.353 | 272 | −77.86855 | −0.115 | 0.0181 |
| VASP | r2scan+rvv10 (spin) | 500 | Li2Ga1Cu1 | 13.204 | 10 | −30.56224 |  | 0.0000 |
| VASP | r2scan+rvv10 | 600 | Li2Ga1Cu1 | 13.137 | 10 | −30.56453 | −0.006 | 0.0000 |
| VASP | r2scan+rvv10 | 600 | Li2Ga1Cu1 | 13.137 | 84 | −30.62084 | −0.260 | 0.0000 |
| VASP | r2scan+rvv10 (spin) | 500 | Cu1 | 11.454 | 20 | −10.59247 |  | 0.0000 |
| VASP | r2scan+rvv10 | 600 | Cu1 | 11.268 | 72 | −10.54407 | −0.086 | 0.0000 |
| VASP | r2scan+rvv10 (spin) | 500 | Cu1 | 11.268 | 120 | −10.55269 |  | 0.0000 |
| VASP | r2scan+rvv10 | 500 | Cu1 | 11.268 | 120 | −10.55269 |  | 0.0000 |
| VASP | r2scan+rvv10 | 600 | Cu1 | 11.268 | 286 | −10.54507 | 0.047 | 0.0000 |
| VASP | r2scan+rvv10 (spin) | 500 | Li3Ga2Cu3 | 12.675 | 8 | −67.48210 |  | 0.1496 |
| VASP | r2scan+rvv10 | 600 | Li3Ga2Cu3 | 12.611 | 16 | −67.44387 | 0.067 | 0.0253 |
| VASP | r2scan+rvv10 (spin) | 500 | Li3Ga2Cu3 | 12.611 | 35 | −67.53977 |  | 0.0540 |
| VASP | r2scan+rvv10 | 500 | Li3Ga2Cu3 | 12.611 | 35 | −67.53976 |  | 0.0543 |
| VASP | r2scan+rvv10 | 600 | Li3Ga2Cu3 | 12.611 | 58 | −67.49929 | −0.073 | 0.0310 |
| VASP | r2scan+rvv10 (spin) | 500 | Li6Ga4Cu2 | 13.591 | 9 | −92.96044 |  | 0.0271 |
| VASP | r2scan+rvv10 | 600 | Li6Ga4Cu2 | 13.577 | 12 | −92.99661 | −0.041 | 0.0231 |
| VASP | r2scan+rvv10 | 600 | Li6Ga4Cu2 | 13.577 | 48 | −93.07281 | −0.296 | 0.1263 |
